# A search under pressure: PtPb3Cl10

DFT here is VASP in r²SCAN+rVV10.

S7 at 15 GPa, as DFT relaxed it:
P-1; a 8.200, b 8.293, c 9.062, α 106.2, β 105.3, γ 100.0
Pt 2i 0.568 0.703 0.327
Pb 2i 0.083 0.028 0.801
Pb 2i 0.806 0.301 0.521
Pb 2i 0.767 0.298 0.021
Cl 2i 0.260 0.485 0.680
Cl 2i 0.545 0.700 0.570
Cl 2i 0.986 0.656 0.143
Cl 2i 0.378 0.895 0.813
Cl 2i 0.790 0.941 0.893
Cl 2i 0.967 0.664 0.684
Cl 2i 0.181 0.076 0.526
Cl 2i 0.604 0.109 0.673
Cl 2i 0.409 0.299 0.922
Cl 2i 0.315 0.487 0.200
Pt has 6 Cl at 2.26–2.31 Å; Pb has 8 or 9 Cl at 2.61–3.15 Å.

VASP's OSZICAR for S7 at 15 GPa, and the stress from its OUTCAR, to which the script adds a correction for the finite basis (the Pulay stress):
       N       E                     dE             d eps       ncg     rms          rms(c)
DAV:   1    -0.577326212465E+03   -0.57733E+03   -0.52667E+00  6111   0.119E+01    0.901E+00
DAV:   2    -0.577288908931E+03    0.37304E-01   -0.48326E-01  7713   0.436E+00    0.252E+00
DAV:   3    -0.577300601135E+03   -0.11692E-01   -0.12706E-01  7524   0.143E+00    0.141E+00
DAV:   4    -0.577302467000E+03   -0.18659E-02   -0.12288E-02  7956   0.584E-01    0.642E-01
DAV:   5    -0.577302714020E+03   -0.24702E-03   -0.37949E-03  7461   0.416E-01    0.349E-01
DAV:   6    -0.577302659960E+03    0.54060E-04   -0.66143E-04  7317   0.174E-01    0.193E-01
DAV:   7    -0.577302679513E+03   -0.19553E-04   -0.18398E-04  7506   0.475E-02    0.187E-01
DAV:   8    -0.577302679338E+03    0.17541E-06   -0.32297E-06  3150   0.124E-02
   1 F= -.57730268E+03 E0= -.57730268E+03  d E =-.826945E-49
  in kB     147.56451   147.83157   147.97415     0.21860     0.03738     0.00407
  external pressure =      147.79 kB  Pullay stress =        0.00 kB

S13 at 15 GPa, as DFT relaxed it:
P-1; a 8.073, b 8.157, c 9.392, α 105.7, β 108.7, γ 97.6
Pt 2i 0.253 0.846 0.145
Pb 2i 0.028 0.467 0.720
Pb 2i 0.634 0.762 0.950
Pb 2i 0.643 0.755 0.470
Cl 2i 0.609 0.386 0.912
Cl 2i 0.523 0.045 0.276
Cl 2i 0.315 0.460 0.338
Cl 2i 0.178 0.165 0.724
Cl 2i 0.013 0.736 0.573
Cl 2i 0.334 0.568 0.684
Cl 2i 0.030 0.327 0.992
Cl 2i 0.879 0.930 0.816
Cl 2i 0.736 0.131 0.087
Cl 2i 0.744 0.156 0.611
Pt has 6 Cl at 2.24–2.34 Å; Pb has 8 or 10 Cl at 2.66–3.20 Å.

VASP's OSZICAR for S13 at 15 GPa, and the stress from its OUTCAR, to which the script adds a correction for the finite basis (the Pulay stress):
       N       E                     dE             d eps       ncg     rms          rms(c)
DAV:   1    -0.576968517356E+03   -0.57697E+03   -0.54074E+00  6030   0.119E+01    0.898E+00
DAV:   2    -0.576938290966E+03    0.30226E-01   -0.49763E-01  7857   0.448E+00    0.250E+00
DAV:   3    -0.576949502468E+03   -0.11212E-01   -0.12701E-01  7506   0.148E+00    0.142E+00
DAV:   4    -0.576951591714E+03   -0.20892E-02   -0.12737E-02  7983   0.592E-01    0.635E-01
DAV:   5    -0.576951765850E+03   -0.17414E-03   -0.36393E-03  7227   0.438E-01    0.362E-01
DAV:   6    -0.576951696017E+03    0.69833E-04   -0.67327E-04  7245   0.190E-01    0.206E-01
DAV:   7    -0.576951717395E+03   -0.21378E-04   -0.19007E-04  7497   0.499E-02    0.190E-01
DAV:   8    -0.576951716053E+03    0.13425E-05   -0.60850E-06  3222   0.163E-02
   1 F= -.57695172E+03 E0= -.57695172E+03  d E =-.308359-110
  in kB     147.43023   147.69801   147.71224    -0.02115    -0.03785    -0.12352
  external pressure =      147.61 kB  Pullay stress =        0.00 kB

P2 at 15 GPa, as DFT relaxed it:
P-1; a 6.158, b 9.640, c 10.257, α 116.2, β 93.2, γ 90.7
Pt 2i 0.746 0.816 0.588
Pb 2i 0.748 0.817 0.970
Pb 2i 0.758 0.385 0.309
Pb 2i 0.758 0.283 0.831
Cl 2i 0.487 0.319 0.606
Cl 2i 0.029 0.690 0.451
Cl 2i 0.004 0.081 0.220
Cl 2i 0.454 0.916 0.719
Cl 2i 0.499 0.561 0.895
Cl 2i 0.999 0.441 0.118
Cl 2i 0.292 0.865 0.986
Cl 2i 0.203 0.228 0.794
Cl 2i 0.716 0.606 0.636
Cl 2i 0.762 0.026 0.543
Pt has 6 Cl at 2.25–2.30 Å; Pb has 8 to 11 Cl at 2.63–3.36 Å.

VASP's OSZICAR for P2 at 15 GPa, and the stress from its OUTCAR, to which the script adds a correction for the finite basis (the Pulay stress):
       N       E                     dE             d eps       ncg     rms          rms(c)
DAV:   1    -0.576502175054E+03   -0.57650E+03   -0.54188E+00  8334   0.120E+01    0.928E+00
DAV:   2    -0.576480471438E+03    0.21704E-01   -0.46714E-01 11052   0.418E+00    0.247E+00
DAV:   3    -0.576488765932E+03   -0.82945E-02   -0.10394E-01 10422   0.134E+00    0.140E+00
DAV:   4    -0.576490493252E+03   -0.17273E-02   -0.10844E-02 10620   0.540E-01    0.612E-01
DAV:   5    -0.576490872069E+03   -0.37882E-03   -0.35121E-03 10071   0.405E-01    0.347E-01
DAV:   6    -0.576490791587E+03    0.80482E-04   -0.54144E-04  9990   0.166E-01    0.229E-01
DAV:   7    -0.576490806321E+03   -0.14734E-04   -0.14532E-04  9216   0.442E-02    0.197E-01
DAV:   8    -0.576490810357E+03   -0.40358E-05   -0.25183E-05  6120   0.355E-02
   1 F= -.57649081E+03 E0= -.57649081E+03  d E =-.572100E-45
  in kB     141.85691   149.16441   149.66960     0.18769     0.12327     0.69364
  external pressure =      146.90 kB  Pullay stress =        0.00 kB

PbCl2 at 15 GPa, as DFT relaxed it:
Pnma; a 6.468, b 4.424, c 8.550, α 90.0, β 90.0, γ 90.0
Pb 4c 0.770 0.750 0.388
Cl 4c 0.961 0.750 0.694
Cl 4c 0.159 0.250 0.936
Pb has 9 Cl at 2.77–3.14 Å.

VASP's OSZICAR for PbCl2 at 15 GPa, and the stress from its OUTCAR, to which the script adds a correction for the finite basis (the Pulay stress):
       N       E                     dE             d eps       ncg     rms          rms(c)
DAV:   1    -0.283074488333E+03   -0.28307E+03   -0.26215E+00  3656   0.127E+01    0.205E+00
DAV:   2    -0.283089645843E+03   -0.15158E-01   -0.18166E-01  4720   0.377E+00    0.172E+00
DAV:   3    -0.283093105415E+03   -0.34596E-02   -0.11988E-02  4448   0.134E+00    0.134E-01
DAV:   4    -0.283093110391E+03   -0.49762E-05   -0.98392E-04  4584   0.477E-01    0.137E-01
DAV:   5    -0.283093138307E+03   -0.27916E-04   -0.91116E-05  4688   0.693E-02    0.117E-01
DAV:   6    -0.283093181902E+03   -0.43595E-04   -0.29722E-05  2976   0.359E-02    0.337E-02
DAV:   7    -0.283093178924E+03    0.29784E-05   -0.11761E-05  2392   0.313E-02
   1 F= -.28309318E+03 E0= -.28309318E+03  d E =-.109655E-12
  in kB     149.56827   150.14887   149.41867     0.00000     0.00000     0.00000
  external pressure =      149.71 kB  Pullay stress =        0.00 kB

PtPbCl6 at 15 GPa, as DFT relaxed it:
C2/c; a 10.627, b 5.419, c 10.391, α 90.0, β 99.7, γ 90.0
Pt 4d 0.750 0.750 0.500
Pb 4e 0.000 0.064 0.750
Cl 8f 0.703 0.905 0.689
Cl 8f 0.638 0.402 0.528
Cl 8f 0.935 0.596 0.613
Pt has 6 Cl at 2.27–2.28 Å; Pb has 12 Cl at 2.93–3.24 Å.

VASP's OSZICAR for PtPbCl6 at 15 GPa, and the stress from its OUTCAR, to which the script adds a correction for the finite basis (the Pulay stress):
       N       E                     dE             d eps       ncg     rms          rms(c)
DAV:   1    -0.294783907871E+03   -0.29478E+03   -0.32548E+00  5528   0.121E+01    0.895E+00
DAV:   2    -0.294683006377E+03    0.10090E+00   -0.37570E-01  6656   0.524E+00    0.249E+00
DAV:   3    -0.294700123091E+03   -0.17117E-01   -0.14337E-01  6432   0.172E+00    0.126E+00
DAV:   4    -0.294701478455E+03   -0.13554E-02   -0.11947E-02  7600   0.647E-01    0.702E-01
DAV:   5    -0.294702231469E+03   -0.75301E-03   -0.33924E-03  6368   0.459E-01    0.303E-01
DAV:   6    -0.294701952777E+03    0.27869E-03   -0.67988E-04  6824   0.242E-01    0.158E-01
DAV:   7    -0.294701974448E+03   -0.21671E-04   -0.16137E-04  6372   0.525E-02    0.173E-01
DAV:   8    -0.294701976050E+03   -0.16026E-05   -0.87063E-06  4168   0.170E-02
   1 F= -.29470198E+03 E0= -.29470198E+03  d E =-.224996E-44
  in kB     147.37759   147.28185   147.41600     0.00000     0.00000     0.10989
  external pressure =      147.36 kB  Pullay stress =        0.00 kB

Further known sources of error: forms, sites, paths or phases that the search missed.
